# Phonons of S1 in DFT: BaTi4Ge8

Calculated with VASP (r²SCAN+rVV10) and phonopy.

## The displacements

| Run | Atom | Displacement (Å) | Energy above the undisplaced cell (meV) | Restoring force over displacement (eV/Å²) | Electronic steps |
| --- | --- | --- | --- | --- | --- |
| 1 | Ti 1 | 0.0178 −0.0090 0.0000 | 1.52 | 7.622 | 22 |
| 2 | Ti 1 | 0.0000 0.0020 0.0199 | 1.94 | 8.223 | 22 |
| 3 | Ti 3 | 0.0000 −0.0200 0.0000 | 1.79 | 9.138 | 24 |
| 4 | Ti 3 | 0.0178 −0.0090 0.0000 | 1.77 | 9.864 | 21 |
| 5 | Ti 3 | 0.0000 0.0020 0.0199 | 2.69 | 8.321 | 21 |
| 6 | Ti 5 | 0.0178 −0.0090 0.0000 | 1.90 | 9.491 | 21 |
| 7 | Ti 5 | 0.0000 0.0020 0.0199 | 2.08 | 13.840 | 23 |
| 8 | Ti 7 | 0.0000 −0.0200 0.0000 | 1.92 | 9.436 | 21 |
| 9 | Ti 7 | 0.0178 −0.0090 0.0000 | 1.69 | 9.569 | 22 |
| 10 | Ti 7 | 0.0000 0.0020 0.0199 | 1.04 | 9.053 | 21 |
| 11 | Ti 9 | 0.0178 −0.0090 0.0000 | 2.05 | 10.290 | 25 |
| 12 | Ti 9 | 0.0000 0.0020 0.0199 | 2.27 | 13.179 | 27 |
| 13 | Ti 13 | 0.0178 −0.0090 0.0000 | 1.56 | 7.821 | 21 |
| 14 | Ti 13 | 0.0000 0.0020 0.0199 | 0.80 | 7.903 | 22 |
| 15 | Ge 17 | 0.0000 −0.0200 0.0000 | 1.99 | 10.514 | 23 |
| 16 | Ge 17 | 0.0178 −0.0090 0.0000 | 0.67 | 8.282 | 21 |
| 17 | Ge 17 | 0.0000 0.0020 0.0199 | 1.45 | 5.708 | 24 |
| 18 | Ge 19 | 0.0178 −0.0090 0.0000 | 1.85 | 9.284 | 21 |
| 19 | Ge 19 | 0.0000 0.0020 0.0199 | 2.39 | 11.544 | 21 |
| 20 | Ge 21 | 0.0000 −0.0200 0.0000 | 1.33 | 6.249 | 22 |
| 21 | Ge 21 | 0.0178 −0.0090 0.0000 | 0.55 | 4.455 | 21 |
| 22 | Ge 21 | 0.0000 0.0020 0.0199 | 1.91 | 8.677 | 40 |
| 23 | Ge 23 | 0.0000 −0.0200 0.0000 | 1.47 | 6.874 | 22 |
| 24 | Ge 23 | 0.0178 −0.0090 0.0000 | 0.92 | 6.212 | 21 |
| 25 | Ge 23 | 0.0000 0.0020 0.0199 | 0.70 | 8.213 | 23 |
| 26 | Ge 25 | 0.0000 −0.0200 0.0000 | 2.48 | 12.249 | 28 |
| 27 | Ge 25 | 0.0178 −0.0090 0.0000 | 1.53 | 8.976 | 23 |
| 28 | Ge 25 | 0.0000 0.0020 0.0199 | 1.60 | 8.275 | 21 |
| 29 | Ge 27 | 0.0178 −0.0090 0.0000 | 1.86 | 9.497 | 39 |
| 30 | Ge 27 | 0.0000 0.0020 0.0199 | 1.23 | 5.909 | 20 |
| 31 | Ge 29 | 0.0178 −0.0090 0.0000 | 1.74 | 9.059 | 31 |
| 32 | Ge 29 | 0.0000 0.0020 0.0199 | 2.88 | 7.254 | 20 |
| 33 | Ge 31 | 0.0000 −0.0200 0.0000 | 1.90 | 9.407 | 22 |
| 34 | Ge 31 | 0.0178 −0.0090 0.0000 | 2.61 | 9.772 | 21 |
| 35 | Ge 31 | 0.0000 0.0020 0.0199 | 0.89 | 6.700 | 23 |
| 36 | Ge 35 | 0.0178 −0.0090 0.0000 | 1.75 | 9.200 | 23 |
| 37 | Ge 35 | 0.0000 0.0020 0.0199 | 2.40 | 9.661 | 21 |
| 38 | Ge 43 | 0.0178 −0.0090 0.0000 | 1.83 | 9.219 | 21 |
| 39 | Ge 43 | 0.0000 0.0020 0.0199 | 1.48 | 7.561 | 20 |
| 40 | Ge 45 | 0.0178 −0.0090 0.0000 | 1.77 | 9.254 | 24 |
| 41 | Ge 45 | 0.0000 0.0020 0.0199 | 2.24 | 6.652 | 22 |
| 42 | Ba 49 | 0.0178 −0.0090 0.0000 | 0.85 | 4.344 | 22 |
| 43 | Ba 49 | 0.0000 0.0020 0.0199 | 0.68 | 3.255 | 22 |
| 44 | Ba 51 | 0.0178 −0.0090 0.0000 | 0.99 | 5.003 | 25 |
| 45 | Ba 51 | 0.0000 0.0020 0.0199 | 1.02 | 3.691 | 21 |
| 46 | Ti 1 | −0.0178 0.0090 0.0000 | 1.52 | 7.570 | 22 |
| 47 | Ti 1 | 0.0000 −0.0020 −0.0199 | 1.43 | 8.578 | 28 |
| 48 | Ti 3 | 0.0000 0.0200 0.0000 | 1.85 | 9.128 | 25 |
| 49 | Ti 3 | −0.0178 0.0090 0.0000 | 2.16 | 9.824 | 21 |
| 50 | Ti 3 | 0.0000 −0.0020 −0.0199 | 0.69 | 8.747 | 21 |
| 51 | Ti 5 | −0.0178 0.0090 0.0000 | 1.91 | 9.446 | 21 |
| 52 | Ti 5 | 0.0000 −0.0020 −0.0199 | 3.38 | 13.629 | 21 |
| 53 | Ti 7 | 0.0000 0.0200 0.0000 | 1.83 | 9.418 | 23 |
| 54 | Ti 7 | −0.0178 0.0090 0.0000 | 2.15 | 9.561 | 25 |
| 55 | Ti 7 | 0.0000 −0.0020 −0.0199 | 2.52 | 8.775 | 24 |
| 56 | Ti 9 | −0.0178 0.0090 0.0000 | 2.05 | 10.222 | 22 |
| 57 | Ti 9 | 0.0000 −0.0020 −0.0199 | 3.08 | 13.301 | 20 |
| 58 | Ti 13 | −0.0178 0.0090 0.0000 | 1.55 | 7.756 | 21 |
| 59 | Ti 13 | 0.0000 −0.0020 −0.0199 | 2.32 | 7.530 | 22 |
| 60 | Ge 17 | 0.0000 0.0200 0.0000 | 2.08 | 10.171 | 24 |
| 61 | Ge 17 | −0.0178 0.0090 0.0000 | 2.65 | 8.207 | 21 |
| 62 | Ge 17 | 0.0000 −0.0020 −0.0199 | 1.05 | 6.661 | 25 |
| 63 | Ge 19 | −0.0178 0.0090 0.0000 | 1.86 | 9.183 | 23 |
| 64 | Ge 19 | 0.0000 −0.0020 −0.0199 | 2.37 | 12.354 | 26 |
| 65 | Ge 21 | 0.0000 0.0200 0.0000 | 1.27 | 6.638 | 25 |
| 66 | Ge 21 | −0.0178 0.0090 0.0000 | 1.40 | 4.886 | 27 |
| 67 | Ge 21 | 0.0000 −0.0020 −0.0199 | 1.15 | 8.254 | 21 |
| 68 | Ge 23 | 0.0000 0.0200 0.0000 | 1.37 | 7.557 | 23 |
| 69 | Ge 23 | −0.0178 0.0090 0.0000 | 1.59 | 6.057 | 24 |
| 70 | Ge 23 | 0.0000 −0.0020 −0.0199 | 2.44 | 7.383 | 22 |
| 71 | Ge 25 | 0.0000 0.0200 0.0000 | 2.43 | 12.372 | 21 |
| 72 | Ge 25 | −0.0178 0.0090 0.0000 | 2.13 | 9.205 | 23 |
| 73 | Ge 25 | 0.0000 −0.0020 −0.0199 | 1.76 | 8.850 | 25 |
| 74 | Ge 27 | −0.0178 0.0090 0.0000 | 1.85 | 9.346 | 23 |
| 75 | Ge 27 | 0.0000 −0.0020 −0.0199 | 1.47 | 7.477 | 20 |
| 76 | Ge 29 | −0.0178 0.0090 0.0000 | 1.75 | 8.953 | 24 |
| 77 | Ge 29 | 0.0000 −0.0020 −0.0199 | −0.05 | 6.521 | 20 |
| 78 | Ge 31 | 0.0000 0.0200 0.0000 | 1.92 | 9.514 | 22 |
| 79 | Ge 31 | −0.0178 0.0090 0.0000 | 1.30 | 9.867 | 23 |
| 80 | Ge 31 | 0.0000 −0.0020 −0.0199 | 1.94 | 7.267 | 20 |
| 81 | Ge 35 | −0.0178 0.0090 0.0000 | 1.83 | 9.026 | 24 |
| 82 | Ge 35 | 0.0000 −0.0020 −0.0199 | 1.53 | 9.661 | 20 |
| 83 | Ge 43 | −0.0178 0.0090 0.0000 | 1.80 | 9.267 | 21 |
| 84 | Ge 43 | 0.0000 −0.0020 −0.0199 | 1.46 | 6.807 | 22 |
| 85 | Ge 45 | −0.0178 0.0090 0.0000 | 1.78 | 9.108 | 24 |
| 86 | Ge 45 | 0.0000 −0.0020 −0.0199 | 0.57 | 7.466 | 20 |
| 87 | Ba 49 | −0.0178 0.0090 0.0000 | 0.85 | 4.294 | 23 |
| 88 | Ba 49 | 0.0000 −0.0020 −0.0199 | 0.65 | 3.345 | 21 |
| 89 | Ba 51 | −0.0178 0.0090 0.0000 | 1.01 | 4.971 | 24 |
| 90 | Ba 51 | 0.0000 −0.0020 −0.0199 | 0.45 | 3.652 | 27 |

## The run that the report quotes

```
DAV:  17    -0.803948911561E+03   -0.61120E-04   -0.61624E-04 18192   0.125E-01    0.684E-02
DAV:  18    -0.803948922909E+03   -0.11348E-04   -0.17479E-04 16976   0.779E-02    0.568E-02
DAV:  19    -0.803948931471E+03   -0.85622E-05   -0.84420E-05 15640   0.303E-02    0.620E-02
DAV:  20    -0.803948936566E+03   -0.50957E-05   -0.21481E-05 11168   0.413E-02    0.501E-02
DAV:  21    -0.803948954562E+03   -0.17996E-04   -0.24969E-05 13216   0.524E-02    0.353E-02
DAV:  22    -0.803948960657E+03   -0.60947E-05   -0.14261E-05 12160   0.274E-02    0.338E-02
DAV:  23    -0.803948961898E+03   -0.12408E-05   -0.48030E-06  8344   0.192E-02
   1 F= -.80394896E+03 E0= -.80389977E+03  d E =-.983910E-01
```

```
  FREE ENERGIE OF THE ION-ELECTRON SYSTEM (eV)
  ---------------------------------------------------
  free  energy   TOTEN  =      -803.94896190 eV

  energy  without entropy=     -803.85057095  energy(sigma->0) =     -803.89976642
 POSITION                                       TOTAL-FORCE (eV/Angst)
 -----------------------------------------------------------------------------------
      3.62172     -1.83670      5.09293         0.000000     -0.000046     -0.007938
      3.62172     -5.51010      5.09293         0.000000      0.000550     -0.007617
      5.41805     -7.34680     16.07918         0.008733     -0.003455     -0.032216
      5.41805     -3.67340     16.07918         0.008989      0.000988     -0.032893
      3.62172     -1.83468     14.17566         0.000000     -0.015436     -0.247751
      3.62172     -5.51010     14.15576         0.000000     -0.000595      0.032789
      5.43837     -7.34680      0.94414         0.012823      0.000422      0.047517
      5.43837     -3.67340      0.94414         0.015697      0.000576      0.042953
      0.00000     -1.83670      5.02669        -0.000029     -0.000465      0.033315
      0.00000     -5.51010      5.02669         0.000029     -0.000465      0.033315
      1.82539     -0.00000     16.07918        -0.008733     -0.003455     -0.032216
      1.82539     -3.67340     16.07918        -0.008989      0.000988     -0.032893
      0.00000     -1.83670     13.93561         0.002688     -0.000859      0.045630
      0.00000     -5.51010     13.93561        -0.002688     -0.000859      0.045630
      1.80506     -7.34680      0.94414        -0.012823      0.000422      0.047517
      1.80506     -3.67340      0.94414        -0.015697      0.000576      0.042953
      5.45877     -7.34680      5.89691         0.054021     -0.003046     -0.019704
      5.45877     -3.67340      5.89691         0.053738     -0.002000     -0.019568
      3.62172     -1.83670     16.66311         0.000000      0.000441      0.130321
      3.62172     -5.51010     16.66311         0.000000     -0.000103      0.004320
      4.97780     -1.83670     11.79828        -0.027599      0.002681      0.004021
      4.97780     -5.51010     11.79828        -0.000028      0.003516     -0.023711
      5.95096     -9.18350      7.53223         0.018196      0.004512      0.044951
      5.95096     -5.51010      7.53223         0.018122      0.004473      0.044355
      5.40655     -7.34680     13.46284         0.003573     -0.007820      0.008756
      5.40655     -3.67340     13.46284        -0.000857      0.014986      0.010062
      3.62172     -1.83670      0.34826         0.000000     -0.000647     -0.000588
      3.62172     -5.51010      0.34826         0.000000     -0.003664     -0.000251
      3.62172     -7.34680      3.06772         0.000000      0.000097     -0.077754
      3.62172     -3.67340      3.06772         0.000000      0.000401     -0.078015
      5.43274     -9.18350      3.02051        -0.035369     -0.000169      0.029739
      5.43274     -5.51010      3.02051        -0.035128     -0.000397      0.029878
      1.78467     -7.34680      5.89691        -0.054021     -0.003046     -0.019704
      1.78467     -3.67340      5.89691        -0.053738     -0.002000     -0.019568
      0.00000     -1.83670     16.49854         0.002558     -0.000661     -0.012796
      0.00000     -5.51010     16.49854        -0.002558     -0.000661     -0.012796
      2.26564     -1.83670     11.79828         0.027599      0.002681      0.004021
      2.26564     -5.51010     11.79828         0.000028      0.003516     -0.023711
      1.29248     -1.83670      7.53223        -0.018196      0.004512      0.044951
      1.29248     -5.51010      7.53223        -0.018122      0.004473      0.044355
      1.83688     -0.00000     13.46284        -0.003573     -0.007820      0.008756
      1.83688     -3.67340     13.46284         0.000857      0.014986      0.010062
      0.00000     -1.83670      0.24952         0.000046     -0.000168      0.001715
      0.00000     -5.51010      0.24952        -0.000046     -0.000168      0.001715
      0.00000     -0.00000      3.02969        -0.000375     -0.001278     -0.050261
      0.00000     -3.67340      3.02969         0.000375     -0.001278     -0.050261
      1.81070     -1.83670      3.02051         0.035369     -0.000169      0.029739
      1.81070     -5.51010      3.02051         0.035128     -0.000397      0.029878
      3.62172     -7.34680      8.98749         0.000000     -0.001994     -0.004643
      3.62172     -3.67340      8.98749         0.000000     -0.000373     -0.004857
      0.00000      0.00000     10.33776        -0.000271     -0.001151     -0.020754
      0.00000     -3.67340     10.33776         0.000271     -0.001151     -0.020754
 -----------------------------------------------------------------------------------
    total drift:                               -0.002218      0.028674     -0.051437
```

## Frequencies at the wave vectors that the supercell holds, in THz

(0.500, 0.500, 0.000): 1.85 2.06 2.09 2.21 2.30 2.34 2.79 2.94 2.96 3.06 3.11 3.13 3.19 3.25 3.48 3.52 3.70 3.88 3.91 3.91 4.05 4.07 4.16 4.20 4.23 4.23 4.25 4.29 4.34 4.51 4.56 4.59 4.60 4.66 4.73 4.82 5.00 5.30 5.33 5.35 5.46 5.48 5.60 5.89 5.93 6.03 6.05 6.18 6.22 6.25 6.58 6.80 6.82 6.98 7.03 7.06 7.21 7.25 7.28 7.40 7.43 7.45 7.49 7.55 7.55 7.82 7.90 7.92 7.98 7.98 8.04 8.31 8.35 8.41 8.41 8.53 8.86 9.51
